# Phonons of CsNaO in DFT: CsNa5O3

Calculated with VASP (r²SCAN+rVV10) and phonopy.

## The displacements

| Run | Atom | Displacement (Å) | Energy above the undisplaced cell (meV) | Restoring force over displacement (eV/Å²) | Electronic steps |
| --- | --- | --- | --- | --- | --- |
| 1 | O 1 | −0.0139 0.0000 −0.0144 | 0.24 | 3.993 | 13 |
| 2 | Na 17 | −0.0139 0.0000 −0.0144 | 0.93 | 4.570 | 14 |
| 3 | Cs 33 | −0.0139 0.0000 −0.0144 | 0.96 | 2.727 | 13 |
| 4 | O 1 | 0.0139 0.0000 0.0144 | 1.44 | 4.172 | 10 |
| 5 | Na 17 | 0.0139 0.0000 0.0144 | 0.96 | 4.746 | 14 |
| 6 | Cs 33 | 0.0139 0.0000 0.0144 | 0.10 | 2.773 | 14 |

## The run that the report quotes

```
DAV:   8    -0.626958948747E+03    0.15271E-03   -0.52448E-04   720   0.106E-01    0.133E-01
DAV:   9    -0.626958867134E+03    0.81612E-04   -0.19709E-04   656   0.599E-02    0.211E-02
DAV:  10    -0.626958876800E+03   -0.96656E-05   -0.59758E-05   600   0.244E-02    0.128E-02
DAV:  11    -0.626958886101E+03   -0.93013E-05   -0.52180E-06   416   0.112E-02    0.748E-03
DAV:  12    -0.626958878632E+03    0.74690E-05   -0.34308E-06   344   0.718E-03    0.272E-03
DAV:  13    -0.626958876103E+03    0.25289E-05   -0.10391E-06   280   0.677E-03    0.149E-03
DAV:  14    -0.626958876374E+03   -0.27039E-06   -0.40488E-07   280   0.253E-03
   1 F= -.62695888E+03 E0= -.62695888E+03  d E =-.260435E-20
```

```
  FREE ENERGIE OF THE ION-ELECTRON SYSTEM (eV)
  ---------------------------------------------------
  free  energy   TOTEN  =      -626.95887637 eV

  energy  without entropy=     -626.95887637  energy(sigma->0) =     -626.95887637
 POSITION                                       TOTAL-FORCE (eV/Angst)
 -----------------------------------------------------------------------------------
     -7.80112      1.95028     -1.30047        -0.000210     -0.000450     -0.047912
     -3.90056      1.95028     -1.30047        -0.002563      0.001779     -0.047428
     -7.80112     -5.85084     -1.30047         0.007536     -0.005179     -0.037377
    -11.70168      1.95028     -1.30047        -0.000587     -0.000813     -0.045738
     -7.80112      5.85084     -1.30047         0.007536      0.005179     -0.037377
    -11.70168     -1.95028     -1.30047        -0.000587      0.000813     -0.045738
     -7.80112     -1.95028     -1.30047        -0.000210      0.000450     -0.047912
     -3.90056     -1.95028     -1.30047        -0.002563     -0.001779     -0.047428
    -21.45308     -0.00000     -6.78506         0.022335     -0.000000      0.061359
    -17.55252      0.00000     -6.78506        -0.001125     -0.000000      0.046859
    -13.65196      0.00000     -6.78506        -0.000298      0.000000      0.047708
     -9.75140     -0.00000     -6.78506         0.009394     -0.000000      0.055647
    -13.65196     -3.90056     -6.78506        -0.000525     -0.002378      0.047934
    -17.55252      3.90056     -6.78506         0.000424     -0.000384      0.049001
    -13.65196      3.90056     -6.78506        -0.000525      0.002378      0.047934
    -17.55252     -3.90056     -6.78506         0.000424      0.000384      0.049001
     -7.78723      0.00000     -8.07113        -0.074658     -0.000000     -0.059878
    -11.70168     -0.00000      0.00000         0.002489     -0.000000     -0.000434
     -7.80112      0.00000      0.00000         0.000136     -0.000000      0.000084
     -3.90056      0.00000      0.00000         0.002922     -0.000000     -0.000914
     -7.80112     -3.90056      0.00000        -0.000459      0.000201     -0.000666
     -3.90056     -3.90056      0.00000         0.000465      0.000723     -0.000293
     -7.80112      3.90056      0.00000        -0.000459     -0.000201     -0.000666
     -3.90056      3.90056      0.00000         0.000465     -0.000723     -0.000293
     -5.85084     -5.85084      0.00000         0.006700      0.010512     -0.004234
     -9.75140      1.95028      0.00000         0.000233      0.000177     -0.000125
     -5.85084      1.95028      0.00000         0.000201     -0.000066     -0.000227
     -1.95028      1.95028      0.00000         0.006440     -0.010670     -0.004380
     -5.85084     -1.95028      0.00000         0.000201      0.000066     -0.000227
     -1.95028     -1.95028      0.00000         0.006440      0.010670     -0.004380
     -5.85084      5.85084      0.00000         0.006700     -0.010512     -0.004234
     -9.75140     -1.95028      0.00000         0.000233     -0.000177     -0.000125
     -5.85084      0.00000     -2.61702         0.001110     -0.000000      0.028788
    -17.55252      0.00000     -2.61702         0.012263     -0.000000      0.042242
    -13.65196      0.00000     -2.61702        -0.005999     -0.000000      0.027830
     -9.75140     -0.00000     -2.61702        -0.000371     -0.000000      0.028190
    -13.65196     -3.90056     -2.61702        -0.000233      0.000422      0.028011
     -9.75140     -3.90056     -2.61702         0.000250     -0.001498      0.028588
    -13.65196      3.90056     -2.61702        -0.000233     -0.000422      0.028011
     -9.75140      3.90056     -2.61702         0.000250      0.001498      0.028588
     -7.80112      1.95028     -5.46851        -0.003639      0.009349     -0.020902
    -11.70168     -5.85084     -5.46851         0.001902      0.000914     -0.027159
    -15.60224      1.95028     -5.46851        -0.000052     -0.000645     -0.027568
    -11.70168      1.95028     -5.46851         0.000018     -0.000358     -0.028265
    -15.60224     -1.95028     -5.46851        -0.000052      0.000645     -0.027568
    -11.70168     -1.95028     -5.46851         0.000018      0.000358     -0.028265
     -7.80112     -1.95028     -5.46851        -0.003639     -0.009349     -0.020902
    -11.70168      5.85084     -5.46851         0.001902     -0.000914     -0.027159
 -----------------------------------------------------------------------------------
    total drift:                               -0.000846     -0.000000      0.000882
```

## Frequencies at the wave vectors that the supercell holds, in THz

(0.500, 0.000, 0.000): 0.89 0.89 2.09 2.09 2.57 2.57 4.89 4.89 5.13 5.13 7.37 7.37 7.98 7.98 8.74 8.74 10.69 10.69

(−0.250, 0.250, 0.500): 1.26 1.56 1.57 1.76 2.33 2.51 3.47 4.40 5.74 6.08 6.74 8.06 8.07 8.36 8.61 8.66 9.83 10.97

(0.500, 0.500, 0.000): 1.60 1.60 2.17 2.17 2.41 2.41 5.04 5.04 5.76 5.76 6.77 6.77 8.39 8.39 9.28 9.28 9.60 9.60

Further known sources of error: the mesh of k-points or wave vectors.
